# Self-consistent phonons for F1-1: BaCaPb4Br2O5

Its self-consistent runs, the preliminary ones and those for corrections included. Energies and band edges depend on the cutoff and k-points, and different programs and functionals share no zero. A gap that is reported also takes in k-points off these meshes
| Program | Functional | Cutoff (eV) | Cell | Å³/atom | k-points | Energy (eV) | Band edges on its mesh (eV) | Pressure (GPa) | Largest force (eV/Å) |
| --- | --- | --- | --- | --- | --- | --- | --- | --- | --- |
| Our DFT code | r2scan+rvv10 | 500 | Ba4Ca4Pb16O20Br8 | 23.042 | 6 | −255554.75011 | 6.2523 9.1612 | −0.263 | 0.0553 |
| Our DFT code | r2scan+rvv10 | 500 | Ba4Ca4Pb16O20Br8 | 22.805 | 6 | −255554.76416 | 6.3856 9.2982 | −0.001 | 0.0009 |
| Our DFT code | r2scan+rvv10 | 500 | Ba4Ca4Pb16O20Br8 | 22.805 | 15 | −255554.76477 | 6.3758 9.3050 | −0.001 | 0.0009 |
| Our DFT code | r2scan+rvv10 | 500 | Ba4Ca4Pb16O20Br8 | 22.805 | 2 | −255554.76503 | 6.3219 9.3700 | −0.001 | 0.0042 |
| Our DFT code | r2scan+rvv10 | 500 | Ba8Ca8Pb32O40Br16 | 23.138 | 1 | −511104.01058 | 6.3434 8.8185 | 0.106 | 2.4742 |
| Our DFT code | r2scan+rvv10 | 500 | Ba8Ca8Pb32O40Br16 | 23.138 | 1 | −511104.34305 | 6.2869 9.0106 | −0.064 | 1.8915 |
| Our DFT code | r2scan+rvv10 | 500 | Ba8Ca8Pb32O40Br16 | 23.138 | 1 | −511104.06532 | 6.3786 8.6690 | −0.159 | 4.2571 |
| Our DFT code | r2scan+rvv10 | 500 | Ba8Ca8Pb32O40Br16 | 23.138 | 1 | −511104.46276 | 6.2835 8.8562 | −0.809 | 2.0037 |
| Our DFT code | r2scan+rvv10 | 500 | Ba8Ca8Pb32O40Br16 | 23.138 | 1 | −511104.92275 | 6.2653 9.0951 | −0.068 | 2.3003 |
| Our DFT code | r2scan+rvv10 | 500 | Ba8Ca8Pb32O40Br16 | 23.138 | 1 | −511103.87042 | 6.3360 8.9548 | 0.081 | 1.8652 |
| Our DFT code | r2scan+rvv10 | 500 | Ba8Ca8Pb32O40Br16 | 23.138 | 1 | −511103.96498 | 6.3660 8.8465 | −0.496 | 2.6510 |
| Our DFT code | r2scan+rvv10 | 500 | Ba8Ca8Pb32O40Br16 | 23.138 | 1 | −511103.93825 | 6.2443 8.9281 | −0.465 | 2.5437 |
| Our DFT code | r2scan+rvv10 | 500 | Ba8Ca8Pb32O40Br16 | 23.138 | 1 | −511103.54578 | 6.3737 8.9080 | −0.412 | 2.2184 |
| Our DFT code | r2scan+rvv10 | 500 | Ba8Ca8Pb32O40Br16 | 23.138 | 1 | −511103.05556 | 6.2737 8.8625 | −0.247 | 2.0213 |
| Our DFT code | r2scan+rvv10 | 500 | Ba8Ca8Pb32O40Br16 | 23.138 | 1 | −511104.29932 | 6.2692 8.9353 | −0.178 | 2.1917 |
| Our DFT code | r2scan+rvv10 | 500 | Ba8Ca8Pb32O40Br16 | 23.138 | 1 | −511103.95593 | 6.2904 8.9720 | −0.127 | 2.8157 |
| Our DFT code | r2scan+rvv10 | 500 | Ba8Ca8Pb32O40Br16 | 23.138 | 1 | −511104.56236 | 6.2896 8.8491 | −0.339 | 1.8321 |
| Our DFT code | r2scan+rvv10 | 500 | Ba8Ca8Pb32O40Br16 | 23.138 | 1 | −511104.01067 | 6.3015 8.9389 | −0.141 | 2.8137 |
